# Thermodynamic integration for S4: Sr2HSN

Its self-consistent runs, the preliminary ones and those for corrections included. Energies and band edges depend on the cutoff and k-points, and different programs and functionals share no zero
| Program | Functional | Cutoff (eV) | Cell | Å³/atom | k-points | Energy (eV) | Pressure (GPa) | Largest force (eV/Å) |
| --- | --- | --- | --- | --- | --- | --- | --- | --- |
| VASP | r2scan+rvv10 | 600 | Sr4N2H2S2 | 19.283 | 16 | −133.71084 | −0.207 | 0.0269 |
| VASP | r2scan+rvv10 | 600 | Sr16N8H8S8 | 29.225 | 3 | −504.26505 | −1.757 | 4.2757 |
| VASP | r2scan+rvv10 | 600 | Sr16N8H8S8 | 22.295 | 4 | −516.53528 | −0.783 | 6.4808 |
| VASP | r2scan+rvv10 | 600 | Sr16N8H8S8 | 23.616 | 4 | −506.79189 | 1.209 | 6.0863 |
| VASP | r2scan+rvv10 | 600 | Sr16N8H8S8 | 19.877 | 4 | −531.34669 | −0.390 | 4.0150 |
| VASP | r2scan+rvv10 | 600 | Sr16N8H8S8 | 29.423 | 3 | −497.47622 | 1.184 | 6.8255 |
| VASP | r2scan+rvv10 | 600 | Sr16N8H8S8 | 27.145 | 4 | −505.47747 | −1.297 | 5.2213 |
| VASP | r2scan+rvv10 | 600 | Sr16N8H8S8 | 22.644 | 4 | −519.89971 | −2.512 | 4.6634 |
| VASP | r2scan+rvv10 | 600 | Sr16N8H8S8 | 20.306 | 4 | −523.69553 | 0.732 | 4.8696 |
| VASP | r2scan+rvv10 | 600 | Sr16N8H8S8 | 35.500 | 3 | −492.06837 | −1.660 | 6.5889 |
| VASP | r2scan+rvv10 | 600 | Sr16N8H8S8 | 21.605 | 4 | −524.79010 | −1.655 | 9.2978 |
| VASP | r2scan+rvv10 | 600 | Sr16N8H8S8 | 20.135 | 4 | −530.54541 | −1.042 | 2.9933 |
| VASP | r2scan+rvv10 | 600 | Sr16N8H8S8 | 20.715 | 4 | −528.64879 | −1.496 | 3.1133 |
| VASP | r2scan+rvv10 | 600 | Sr16N8H8S8 | 31.703 | 3 | −496.25982 | −2.684 | 5.2955 |
